# More states and competing phases in DFT: K2Na2Ca10Ag3HgCl28

DFT here is VASP in r²SCAN+rVV10.

K2NaCa6Ag2HgCl18, as DFT relaxed it:
P1; a 8.568, b 11.239, c 16.134, α 93.9, β 94.9, γ 102.5
K 0.614 0.711 0.707
K 0.939 0.044 0.709
K 0.945 0.563 0.800
K 0.266 0.377 0.718
Na 0.301 0.885 0.775
Na 0.004 0.884 0.264
Ca 0.894 0.645 0.042
Ca 0.721 0.964 0.961
Ca 0.481 0.721 0.446
Ca 0.336 0.062 0.543
Ca 0.223 0.980 0.039
Ca 0.050 0.293 0.964
Ca 0.806 0.041 0.448
Ca 0.663 0.387 0.543
Ca 0.552 0.311 0.039
Ca 0.394 0.629 0.962
Ca 0.135 0.393 0.476
Ca 0.002 0.728 0.537
Ag 0.525 0.852 0.222
Ag 0.633 0.204 0.770
Ag 0.481 0.157 0.300
Ag 0.707 0.553 0.274
Hg 0.158 0.465 0.235
Hg 0.947 0.267 0.234
Cl 0.477 0.969 0.410
Cl 0.331 0.826 0.586
Cl 0.589 0.560 0.089
Cl 0.023 0.046 0.911
Cl 0.456 0.086 0.942
Cl 0.156 0.519 0.059
Cl 0.744 0.855 0.554
Cl 0.075 0.931 0.439
Cl 0.322 0.109 0.712
Cl 0.411 0.614 0.273
Cl 0.634 0.965 0.792
Cl 0.971 0.646 0.212
Cl 0.823 0.289 0.417
Cl 0.661 0.153 0.586
Cl 0.919 0.891 0.090
Cl 0.353 0.381 0.911
Cl 0.791 0.423 0.946
Cl 0.491 0.852 0.061
Cl 0.077 0.187 0.560
Cl 0.380 0.264 0.434
Cl 0.627 0.423 0.709
Cl 0.722 0.809 0.337
Cl 0.954 0.289 0.796
Cl 0.294 0.974 0.211
Cl 0.145 0.614 0.415
Cl 0.988 0.494 0.600
Cl 0.250 0.225 0.091
Cl 0.701 0.716 0.909
Cl 0.131 0.757 0.945
Cl 0.813 0.185 0.061
Cl 0.415 0.529 0.559
Cl 0.725 0.575 0.444
Cl 0.993 0.787 0.705
Cl 0.817 0.063 0.269
Cl 0.315 0.641 0.795
Cl 0.626 0.323 0.216
K has 8 Cl at 2.98–3.50 Å; Na has 5 or 6 Cl at 2.69–3.12 Å; Ca has 6 to 8 Cl at 2.72–2.98 Å; Ag has 4 to 6 Cl at 2.54–3.09 Å; Hg has 1 or 2 Cl at 2.43–2.88 Å.

The relaxation of K2NaCa6Ag2HgCl18 on the coarser k-mesh, printed by the script:
step   energy/eV  volume/Å³  force/(eV/Å)  pressure/GPa  cycles
   1  -692.39665   1513.339        0.2364         0.115      11
   2  -692.36973   1483.267        0.2217         0.706      15
   3   -692.4282   1507.211        0.0448         0.051      13
   4  -692.42976   1504.976        0.0215         0.072      12

VASP's OSZICAR for K2NaCa6Ag2HgCl18, on the final 3×2×2 k-mesh:
       N       E                     dE             d eps       ncg     rms          rms(c)
DAV:   1    -0.692531296103E+03   -0.69253E+03   -0.15074E+01  7503   0.128E+01    0.596E+00
DAV:   2    -0.692457085147E+03    0.74211E-01   -0.93203E-01  8997   0.700E+00    0.397E+00
DAV:   3    -0.692449652363E+03    0.74328E-02   -0.33150E-01  9384   0.275E+00    0.235E+00
DAV:   4    -0.692450065919E+03   -0.41356E-03   -0.77912E-02  8304   0.209E+00    0.957E-01
DAV:   5    -0.692449893592E+03    0.17233E-03   -0.21305E-02  8223   0.434E-01    0.411E-01
DAV:   6    -0.692448173383E+03    0.17202E-02   -0.87884E-03  8988   0.632E-01    0.228E-01
DAV:   7    -0.692448175193E+03   -0.18103E-05   -0.26381E-03  7530   0.126E-01    0.119E-01
DAV:   8    -0.692448192484E+03   -0.17291E-04   -0.67644E-04  7935   0.977E-02    0.505E-02
DAV:   9    -0.692448116522E+03    0.75962E-04   -0.90558E-05  5568   0.938E-02    0.260E-02
DAV:  10    -0.692448109057E+03    0.74657E-05   -0.11889E-04  5856   0.389E-02
   1 F= -.69244811E+03 E0= -.69244811E+03  d E =-.530901E-44

KNa2Ca6Ag2HgCl18, as DFT relaxed it:
P1; a 10.012, b 12.355, c 14.251, α 71.4, β 87.5, γ 66.6
K 0.869 0.685 0.062
K 0.199 0.035 0.724
Na 0.050 0.384 0.377
Na 0.980 0.629 0.597
Na 0.488 0.642 0.597
Na 0.739 0.007 0.709
Ca 0.848 0.327 0.174
Ca 0.366 0.327 0.181
Ca 0.993 0.998 0.995
Ca 0.506 0.006 0.997
Ca 0.194 0.675 0.835
Ca 0.685 0.670 0.829
Ca 0.348 0.338 0.660
Ca 0.829 0.342 0.656
Ca 0.524 0.003 0.498
Ca 0.026 0.006 0.493
Ca 0.664 0.674 0.329
Ca 0.173 0.679 0.328
Ag 0.553 0.339 0.394
Ag 0.407 0.684 0.053
Ag 0.312 0.958 0.272
Ag 0.819 0.970 0.264
Hg 0.271 0.346 0.930
Hg 0.048 0.295 0.944
Cl 0.661 0.214 0.226
Cl 0.070 0.409 0.155
Cl 0.345 0.232 0.376
Cl 0.934 0.653 0.275
Cl 0.396 0.460 0.985
Cl 0.766 0.960 0.085
Cl 0.853 0.233 0.015
Cl 0.186 0.480 0.484
Cl 0.378 0.129 0.128
Cl 0.365 0.525 0.232
Cl 0.751 0.440 0.314
Cl 0.500 0.217 0.848
Cl 0.971 0.604 0.867
Cl 0.396 0.764 0.826
Cl 0.685 0.544 0.029
Cl 0.239 0.030 0.938
Cl 0.715 0.798 0.641
Cl 0.082 0.341 0.719
Cl 0.781 0.568 0.519
Cl 0.528 0.788 0.140
Cl 0.681 0.485 0.768
Cl 0.661 0.876 0.880
Cl 0.126 0.760 0.995
Cl 0.269 0.562 0.695
Cl 0.321 0.905 0.544
Cl 0.730 0.099 0.491
Cl 0.025 0.880 0.688
Cl 0.573 0.378 0.569
Cl 0.061 0.124 0.305
Cl 0.399 0.706 0.397
Cl 0.120 0.902 0.185
Cl 0.879 0.117 0.800
Cl 0.992 0.826 0.432
Cl 0.998 0.215 0.537
Cl 0.444 0.109 0.645
Cl 0.594 0.906 0.346
K has 8 Cl at 3.00–3.46 Å; Na has 6 Cl at 2.72–3.18 Å; Ca has 6 Cl at 2.65–2.86 Å; Ag has 5 or 6 Cl at 2.65–3.19 Å; Hg has 1 or 2 Cl at 2.44–2.68 Å.

The relaxation of KNa2Ca6Ag2HgCl18 on the coarser k-mesh, printed by the script:
step   energy/eV  volume/Å³  force/(eV/Å)  pressure/GPa  cycles
   1  -681.53484   1542.302        0.2675         0.042      11
   2  -681.52834   1511.643        0.2625         0.628      12
   3  -681.58555   1530.476          0.07          0.06      12
   4  -681.59213    1522.78        0.0716         0.125      14
   5  -681.59749   1526.008        0.0322         0.085      14

VASP's OSZICAR for KNa2Ca6Ag2HgCl18, on the final 3×2×2 k-mesh:
       N       E                     dE             d eps       ncg     rms          rms(c)
DAV:   1    -0.681595916117E+03   -0.68160E+03   -0.13129E+01  7280   0.132E+01    0.546E+00
DAV:   2    -0.681618359619E+03   -0.22444E-01   -0.99657E-01  9216   0.401E+00    0.368E+00
DAV:   3    -0.681605993703E+03    0.12366E-01   -0.84106E-02  9264   0.135E+00    0.227E+00
DAV:   4    -0.681600949860E+03    0.50438E-02   -0.30597E-02  9488   0.705E-01    0.716E-01
DAV:   5    -0.681600761294E+03    0.18857E-03   -0.11058E-02  8552   0.324E-01    0.255E-01
DAV:   6    -0.681600550482E+03    0.21081E-03   -0.12121E-03  8992   0.164E-01    0.188E-01
DAV:   7    -0.681600291298E+03    0.25918E-03   -0.96349E-04  7000   0.642E-02    0.514E-02
DAV:   8    -0.681600295132E+03   -0.38342E-05   -0.55310E-05  5008   0.403E-02
   1 F= -.68160030E+03 E0= -.68160030E+03  d E =-.497763E-81

KNaCa5Ag2HgCl15, as DFT relaxed it:
P1; a 11.105, b 11.234, c 11.371, α 106.7, β 96.7, γ 104.2
K 0.763 0.882 0.710
K 0.275 0.946 0.898
Na 0.917 0.294 0.905
Na 0.693 0.385 0.696
Ca 0.498 0.352 0.092
Ca 0.711 0.052 0.087
Ca 0.698 0.757 0.286
Ca 0.891 0.455 0.301
Ca 0.333 0.080 0.298
Ca 0.890 0.157 0.491
Ca 0.107 0.856 0.456
Ca 0.070 0.549 0.712
Ca 0.297 0.249 0.693
Ca 0.489 0.644 0.892
Ag 0.109 0.190 0.102
Ag 0.108 0.692 0.098
Ag 0.508 0.021 0.562
Ag 0.924 0.777 0.949
Hg 0.284 0.552 0.332
Hg 0.467 0.576 0.506
Cl 0.899 0.069 0.952
Cl 0.738 0.307 0.066
Cl 0.324 0.297 0.249
Cl 0.937 0.219 0.275
Cl 0.487 0.107 0.128
Cl 0.267 0.228 0.928
Cl 0.093 0.465 0.151
Cl 0.926 0.689 0.242
Cl 0.573 0.817 0.477
Cl 0.099 0.621 0.489
Cl 0.663 0.514 0.326
Cl 0.469 0.601 0.127
Cl 0.290 0.837 0.319
Cl 0.147 0.111 0.446
Cl 0.743 0.154 0.678
Cl 0.302 0.993 0.654
Cl 0.892 0.914 0.499
Cl 0.676 0.006 0.310
Cl 0.474 0.236 0.526
Cl 0.305 0.493 0.673
Cl 0.908 0.522 0.879
Cl 0.529 0.398 0.862
Cl 0.059 0.291 0.715
Cl 0.851 0.399 0.528
Cl 0.632 0.604 0.689
Cl 0.540 0.887 0.863
Cl 0.123 0.950 0.113
Cl 0.731 0.790 0.050
Cl 0.253 0.682 0.932
Cl 0.005 0.778 0.747
K has 7 Cl at 2.90–3.24 Å; Na has 6 Cl at 2.69–3.03 Å; Ca has 6 or 7 Cl at 2.68–3.10 Å; Ag has 4 to 6 Cl at 2.52–2.94 Å; Hg has 3 Cl at 2.50–2.97 Å.

The relaxation of KNaCa5Ag2HgCl15 on the coarser k-mesh, printed by the script:
step   energy/eV  volume/Å³  force/(eV/Å)  pressure/GPa  cycles
   1  -592.11796   1298.703        0.2714         0.105      11
   2  -592.10478   1272.899        0.2805         0.672      12
   3  -592.16026   1291.323        0.0676         0.088      11
   4  -592.15986   1289.829        0.0352         0.039      14

VASP's OSZICAR for KNaCa5Ag2HgCl15, on the final 2×3×2 k-mesh:
       N       E                     dE             d eps       ncg     rms          rms(c)
DAV:   1    -0.592163848147E+03   -0.59216E+03   -0.11341E+01  6480   0.124E+01    0.506E+00
DAV:   2    -0.592175477543E+03   -0.11629E-01   -0.80329E-01  8196   0.396E+00    0.350E+00
DAV:   3    -0.592164668253E+03    0.10809E-01   -0.64040E-02  8004   0.117E+00    0.212E+00
DAV:   4    -0.592160381392E+03    0.42869E-02   -0.23050E-02  8148   0.526E-01    0.656E-01
DAV:   5    -0.592160382516E+03   -0.11235E-05   -0.81993E-03  7812   0.275E-01    0.222E-01
DAV:   6    -0.592160231340E+03    0.15118E-03   -0.68136E-04  7260   0.109E-01    0.168E-01
DAV:   7    -0.592160119895E+03    0.11145E-03   -0.40310E-04  6060   0.472E-02    0.561E-02
DAV:   8    -0.592160103409E+03    0.16486E-04   -0.20206E-05  3840   0.327E-02    0.291E-02
DAV:   9    -0.592160075691E+03    0.27718E-04   -0.78521E-05  4992   0.312E-02    0.106E-02
DAV:  10    -0.592160081904E+03   -0.62139E-05   -0.50148E-05  4812   0.233E-02
   1 F= -.59216008E+03 E0= -.59216008E+03  d E =-.180309E-14

KCa2Cl5, as DFT relaxed it:
P21/c; a 8.476, b 7.584, c 12.051, α 90.0, β 90.3, γ 90.0
K 4e 0.508 0.448 0.833
Ca 4e 0.001 0.476 0.822
Ca 4e 0.249 0.066 0.006
Cl 4e 0.962 0.340 0.599
Cl 4e 0.212 0.455 0.002
Cl 4e 0.535 0.325 0.581
Cl 4e 0.228 0.187 0.785
Cl 4e 0.784 0.165 0.816
K has 9 Cl at 3.07–3.64 Å; Ca has 7 or 8 Cl at 2.71–2.99 Å.

The relaxation of KCa2Cl5 on the coarser k-mesh, printed by the script:
step   energy/eV  volume/Å³  force/(eV/Å)  pressure/GPa  cycles
   1  -326.84747     798.56        0.0332         -0.83       8
   2  -326.91114    782.692         0.037         -0.22      10
   3  -326.92038    774.643         0.019         0.096      10

VASP's OSZICAR for KCa2Cl5, on the final 3×3×2 k-mesh:
       N       E                     dE             d eps       ncg     rms          rms(c)
DAV:   1    -0.326921367668E+03   -0.32692E+03   -0.63860E+00  3232   0.102E+01    0.360E+00
DAV:   2    -0.326943047666E+03   -0.21680E-01   -0.57046E-01  4728   0.386E+00    0.270E+00
DAV:   3    -0.326934133135E+03    0.89145E-02   -0.35206E-02  4792   0.892E-01    0.184E+00
DAV:   4    -0.326932790381E+03    0.13428E-02   -0.12165E-02  4776   0.377E-01    0.523E-01
DAV:   5    -0.326932978381E+03   -0.18800E-03   -0.12857E-03  4568   0.157E-01    0.210E-01
DAV:   6    -0.326933011622E+03   -0.33242E-04   -0.13069E-04  3952   0.454E-02    0.629E-02
DAV:   7    -0.326933010531E+03    0.10909E-05   -0.26824E-05  2576   0.306E-02
   1 F= -.32693301E+03 E0= -.32693301E+03  d E =-.795844E-14

K2Ca3Cl8, as DFT relaxed it:
C2/m; a 14.894, b 8.170, c 6.957, α 90.0, β 109.5, γ 90.0
K 4i 0.731 0.000 0.161
Ca 2a 0.000 0.000 0.000
Ca 4h 0.000 0.260 0.500
Cl 8j 0.892 0.227 0.102
Cl 4i 0.603 0.500 0.410
Cl 4i 0.614 0.000 0.452
K has 6 Cl at 3.06–3.18 Å; Ca has 6 Cl at 2.69–2.81 Å.

The relaxation of K2Ca3Cl8 on the coarser k-mesh, printed by the script:
step   energy/eV  volume/Å³  force/(eV/Å)  pressure/GPa  cycles
   1  -131.46002    415.913        0.0342        -0.673       8
   2  -131.48781    407.648         0.035        -0.328      10
   3   -131.4995    399.143        0.0096         0.068      10

VASP's OSZICAR for K2Ca3Cl8, on the final 4×4×4 k-mesh:
       N       E                     dE             d eps       ncg     rms          rms(c)
DAV:   1    -0.131530627816E+03   -0.13153E+03   -0.26493E+00  4720   0.104E+01    0.318E+00
DAV:   2    -0.131507766790E+03    0.22861E-01   -0.19938E-01  5632   0.386E+00    0.140E+00
DAV:   3    -0.131499491480E+03    0.82753E-02   -0.33769E-02  5544   0.966E-01    0.858E-01
DAV:   4    -0.131499442335E+03    0.49145E-04   -0.43032E-03  6144   0.369E-01    0.306E-01
DAV:   5    -0.131499556876E+03   -0.11454E-03   -0.72619E-04  5856   0.142E-01    0.880E-02
DAV:   6    -0.131499557207E+03   -0.33170E-06   -0.81977E-05  5368   0.738E-02    0.379E-02
DAV:   7    -0.131499560771E+03   -0.35638E-05   -0.12842E-05  3936   0.215E-02
   1 F= -.13149956E+03 E0= -.13149956E+03  d E =-.124399E-19

NaAg5Cl6, as DFT relaxed it:
C2/m; a 6.744, b 11.686, c 6.744, α 90.0, β 109.4, γ 90.0
Na 2a 0.000 0.000 0.000
Ag 4h 0.000 0.166 0.500
Ag 4g 0.000 0.333 0.000
Ag 2d 0.500 0.000 0.500
Cl 8j 0.251 0.333 0.749
Cl 4i 0.748 0.000 0.249
Na has 6 Cl at 2.76 Å; Ag has 6 Cl at 2.74–2.76 Å.

The relaxation of NaAg5Cl6 on the coarser k-mesh, printed by the script:
step   energy/eV  volume/Å³  force/(eV/Å)  pressure/GPa  cycles
   1  -142.36347    259.675        0.0535        -1.518       9
   2  -142.40088    254.516        0.0483        -0.613      11
   3  -142.41019    250.664        0.0264         0.158      12
   4  -142.41044    250.649         0.014         0.168      13

VASP's OSZICAR for NaAg5Cl6, on the final 4×4×4 k-mesh:
       N       E                     dE             d eps       ncg     rms          rms(c)
DAV:   1    -0.142418048658E+03   -0.14242E+03   -0.33778E+00  5300   0.111E+01    0.228E+00
DAV:   2    -0.142412347561E+03    0.57011E-02   -0.20433E-01  7232   0.494E+00    0.151E+00
DAV:   3    -0.142411916468E+03    0.43109E-03   -0.31626E-02  7064   0.139E+00    0.461E-01
DAV:   4    -0.142411532701E+03    0.38377E-03   -0.80475E-03  6536   0.119E+00    0.128E-01
DAV:   5    -0.142411336194E+03    0.19651E-03   -0.73167E-04  6868   0.330E-01    0.311E-02
DAV:   6    -0.142411302782E+03    0.33412E-04   -0.18208E-04  7136   0.127E-01    0.223E-02
DAV:   7    -0.142411292094E+03    0.10688E-04   -0.13349E-05  4660   0.439E-02    0.579E-03
DAV:   8    -0.142411289009E+03    0.30851E-05   -0.73257E-06  3560   0.164E-02
   1 F= -.14241129E+03 E0= -.14241129E+03  d E =-.106233E-79

Na2CaCl4, as DFT relaxed it:
Pbam; a 6.985, b 12.087, c 3.991, α 90.0, β 90.0, γ 90.0
Na 4h 0.581 0.683 0.500
Ca 2c 0.000 0.500 0.000
Cl 4g 0.636 0.209 0.000
Cl 4h 0.755 0.958 0.500
Na has 6 Cl at 2.83–2.95 Å; Ca has 6 Cl at 2.70–2.72 Å.

The relaxation of Na2CaCl4 on the coarser k-mesh, printed by the script:
step   energy/eV  volume/Å³  force/(eV/Å)  pressure/GPa  cycles
   1  -116.06672    348.355          0.05        -0.836      12
   2  -116.09455    341.431        0.0475        -0.368      11
   3  -116.09927    334.881        0.0526         0.219      11
   4    -116.105    336.463        0.0147          0.11      14
   5  -116.10534    336.991        0.0053         0.049      11

VASP's OSZICAR for Na2CaCl4, on the final 6×4×2 k-mesh:
       N       E                     dE             d eps       ncg     rms          rms(c)
DAV:   1    -0.116184447716E+03   -0.11618E+03   -0.26981E+00  5064   0.105E+01    0.330E+00
DAV:   2    -0.116127018669E+03    0.57429E-01   -0.19977E-01  5472   0.362E+00    0.121E+00
DAV:   3    -0.116108756699E+03    0.18262E-01   -0.52733E-02  5328   0.120E+00    0.933E-01
DAV:   4    -0.116108071512E+03    0.68519E-03   -0.56861E-03  5592   0.420E-01    0.293E-01
DAV:   5    -0.116107187233E+03    0.88428E-03   -0.27379E-03  5272   0.268E-01    0.982E-02
DAV:   6    -0.116107156173E+03    0.31059E-04   -0.21664E-04  4896   0.841E-02    0.758E-02
DAV:   7    -0.116107063470E+03    0.92703E-04   -0.83839E-05  5664   0.531E-02    0.256E-02
DAV:   8    -0.116107069774E+03   -0.63039E-05   -0.35078E-05  4736   0.224E-02    0.798E-03
DAV:   9    -0.116107066976E+03    0.27985E-05   -0.27391E-06  2600   0.102E-02
   1 F= -.11610707E+03 E0= -.11610707E+03  d E =-.100822E-15

Na3Ag5Cl8, as DFT relaxed it:
R-3m; a 7.842, b 7.842, c 18.958, α 90.0, β 90.0, γ 120.0
Na 9d 0.833 0.167 0.167
Ag 9e 0.167 0.333 0.333
Ag 3a 0.000 0.000 0.000
Ag 3b 0.333 0.667 0.167
Cl 18h 0.000 0.500 0.250
Cl 6c 0.333 0.667 0.916
Na has 6 Cl at 2.76 Å; Ag has 6 Cl at 2.76 Å.

The relaxation of Na3Ag5Cl8 on the coarser k-mesh, printed by the script:
step   energy/eV  volume/Å³  force/(eV/Å)  pressure/GPa  cycles
   1  -168.87465    348.795        0.0516        -1.381      11
   2  -168.92035    341.865        0.0448        -0.571      11
   3  -168.93227    336.552         0.004         0.118      12

VASP's OSZICAR for Na3Ag5Cl8, on the final 4×4×4 k-mesh:
       N       E                     dE             d eps       ncg     rms          rms(c)
DAV:   1    -0.168953878540E+03   -0.16895E+03   -0.43196E+00  3460   0.117E+01    0.269E+00
DAV:   2    -0.168934116067E+03    0.19762E-01   -0.28424E-01  4464   0.604E+00    0.174E+00
DAV:   3    -0.168934954909E+03   -0.83884E-03   -0.57650E-02  4476   0.166E+00    0.569E-01
DAV:   4    -0.168934143031E+03    0.81188E-03   -0.14097E-02  4160   0.144E+00    0.186E-01
DAV:   5    -0.168933617848E+03    0.52518E-03   -0.17657E-03  4212   0.472E-01    0.497E-02
DAV:   6    -0.168933498310E+03    0.11954E-03   -0.34413E-04  4432   0.155E-01    0.275E-02
DAV:   7    -0.168933447650E+03    0.50659E-04   -0.45960E-05  3804   0.628E-02    0.720E-03
DAV:   8    -0.168933437202E+03    0.10449E-04   -0.21732E-06  2104   0.176E-02    0.447E-03
DAV:   9    -0.168933427491E+03    0.97105E-05   -0.13441E-06  1932   0.164E-02    0.922E-04
DAV:  10    -0.168933425117E+03    0.23741E-05   -0.90122E-07  1896   0.935E-03
   1 F= -.16893343E+03 E0= -.16893343E+03  d E =-.383789E-44
